# Thermal expansion and heat capacity: Np4P3Cl7, polymorph S21

The nominal charges in Np4P3Cl7 are Np +4, P -3 and Cl -1.

Thermal expansion and heat capacity of polymorph S21, from harmonic phonons in PET-OMat
| T (K) | Heat capacity at a fixed cell (J/(K mol of atoms)) | Vibrational entropy (J/(K mol of atoms)) |
| --- | --- | --- |
| 50 | 9.06 | 6.13 |
| 100 | 16.70 | 15.04 |
| 150 | 20.30 | 22.59 |
| 200 | 22.04 | 28.70 |
| 250 | 22.98 | 33.73 |
| 300 | 23.53 | 37.97 |
| 350 | 23.88 | 41.62 |
| 400 | 24.12 | 44.83 |
| 450 | 24.28 | 47.68 |
| 500 | 24.40 | 50.24 |
| 600 | 24.56 | 54.71 |
| 700 | 24.65 | 58.50 |
| 800 | 24.72 | 61.80 |
| 900 | 24.76 | 64.71 |
| 1000 | 24.79 | 67.32 |

Limits and warnings
Polymorph S21's thermal expansion couldn't be calculated. To first order, warming to 300 K would strain it by 1.3% in the mean and 3.0% along one direction, and that theory is used only up to 1.7% and 3%. On the 20×6×2 mesh that gives the expansion, which can miss softer modes between its points, its lowest interpolated branch reaches 0.13i THz, and so soft a branch can make the strains from warming far too large.
For these phonons DFT's structure of S21 was relaxed afresh in PET-OMat, which changed it by 14.7% in volume and up to 1.14 Å in an atom's place. The phonons are those of the result, which can differ from the search's structure too.
With the force constants interpolated between the supercell's own wave vectors, S21 has imaginary modes down to 0.17i THz, which are left out of any sum that meets them. At q = (0, 1/2, 0) in the conventional cell's reciprocal axes, interpolation gives 0.17i THz, and a supercell that holds that wave vector gives 0.06i THz. That is too slight to show an instability.
The potential has no spins, so magnetic order, its heat capacity and its coupling to the lattice are left out.
For Cl in S21 40% of the rms force isn't harmonic at 600 K, so that element's motion is rough from there.
No separate long-range electric term is added to the phonons, so the splitting of longitudinal from transverse optical modes is missing at Γ and rough near it.
Values above room temperature assume that the phase survives. The electrons' heat capacity is left out.

Potential
The potential here is PET-OMat (pet-omat-s v1.0.0), an open one that learned PBE and covers these elements. It has no spin–orbit coupling, and no bar covers that. Np is given a mass of 237.05, and the heat and damage of radioactive decay are left out.

Wall time and hardware
The relaxation and the phonons at rest, under strain and at each volume, with their tests, in PET-OMat, for S21 (42 atoms in the cell): 898 s on 60 CPU cores, of which the potential used 32.


